# Phonons of TaTe4 in DFT: Ta3Al5Te12N2

Calculated with VASP (r²SCAN+rVV10) and phonopy.

## The displacements

| Run | Atom | Displacement (Å) | Energy above the undisplaced cell (meV) | Restoring force over displacement (eV/Å²) | Electronic steps |
| --- | --- | --- | --- | --- | --- |
| 1 | Te 1 | 0.0200 0.0000 0.0000 | 1.34 | 7.690 | 14 |
| 2 | Te 1 | 0.0000 0.0200 0.0000 | 1.43 | 6.683 | 13 |
| 3 | Te 1 | 0.0000 0.0000 0.0200 | 1.28 | 5.796 | 14 |
| 4 | Te 13 | 0.0200 0.0000 0.0000 | 1.96 | 7.953 | 15 |
| 5 | Te 13 | 0.0000 0.0200 0.0000 | 1.37 | 6.540 | 14 |
| 6 | Te 13 | 0.0000 0.0000 0.0200 | 1.15 | 5.674 | 15 |
| 7 | Te 29 | 0.0200 0.0000 0.0000 | 1.22 | 6.169 | 14 |
| 8 | Te 29 | 0.0000 0.0200 0.0000 | 1.18 | 5.641 | 14 |
| 9 | Te 29 | 0.0000 0.0000 0.0200 | 1.15 | 5.669 | 14 |
| 10 | Ta 49 | 0.0082 0.0000 0.0182 | 2.52 | 13.444 | 14 |
| 11 | Ta 53 | 0.0082 0.0000 0.0182 | 2.95 | 13.755 | 14 |
| 12 | Ta 57 | 0.0082 0.0000 0.0182 | 2.44 | 11.893 | 13 |
| 13 | Te 1 | −0.0200 0.0000 0.0000 | 1.94 | 8.065 | 14 |
| 14 | Te 1 | 0.0000 −0.0200 0.0000 | 1.42 | 6.954 | 14 |
| 15 | Te 1 | 0.0000 0.0000 −0.0200 | 1.16 | 5.784 | 14 |
| 16 | Te 13 | −0.0200 0.0000 0.0000 | 1.27 | 7.549 | 13 |
| 17 | Te 13 | 0.0000 −0.0200 0.0000 | 1.33 | 6.307 | 15 |
| 18 | Te 13 | 0.0000 0.0000 −0.0200 | 1.25 | 5.694 | 14 |
| 19 | Te 29 | −0.0200 0.0000 0.0000 | 1.42 | 6.443 | 15 |
| 20 | Te 29 | 0.0000 −0.0200 0.0000 | 1.17 | 5.478 | 15 |
| 21 | Te 29 | 0.0000 0.0000 −0.0200 | 1.24 | 5.677 | 14 |
| 22 | Ta 49 | −0.0082 0.0000 −0.0182 | 2.95 | 13.265 | 14 |
| 23 | Ta 53 | −0.0082 0.0000 −0.0182 | 2.71 | 13.909 | 14 |
| 24 | Ta 57 | −0.0082 0.0000 −0.0182 | 2.45 | 11.892 | 13 |

## The run that the report quotes

```
DAV:   8    -0.183792549531E+04    0.88643E-03   -0.98926E-03  7712   0.204E-01    0.383E-01
DAV:   9    -0.183792544206E+04    0.53252E-04   -0.21298E-03  7168   0.100E-01    0.190E-01
DAV:  10    -0.183792549924E+04   -0.57182E-04   -0.82111E-04  6856   0.654E-02    0.929E-02
DAV:  11    -0.183792548114E+04    0.18097E-04   -0.33445E-04  6872   0.409E-02    0.404E-02
DAV:  12    -0.183792547776E+04    0.33805E-05   -0.77753E-05  6904   0.169E-02    0.394E-02
DAV:  13    -0.183792547778E+04   -0.18452E-07   -0.20178E-05  6536   0.719E-03    0.188E-02
DAV:  14    -0.183792547744E+04    0.34410E-06   -0.29993E-06  3888   0.322E-03
   1 F= -.18379255E+04 E0= -.18379093E+04  d E =-.323960E-01
```

```
  FREE ENERGIE OF THE ION-ELECTRON SYSTEM (eV)
  ---------------------------------------------------
  free  energy   TOTEN  =     -1837.92547744 eV

  energy  without entropy=    -1837.89308145  energy(sigma->0) =    -1837.90927944
 POSITION                                       TOTAL-FORCE (eV/Angst)
 -----------------------------------------------------------------------------------
      6.85707      8.42596      0.06854         0.015274     -0.002333     -0.004758
      2.42826      0.85937      0.06854        -0.015527      0.001976     -0.005219
      8.42596      6.85707     10.27891        -0.001109      0.014005      0.003190
      3.78330      7.07093      0.06854        -0.002533     -0.015125     -0.004790
      5.50203      2.21440      0.06854         0.001786      0.015652     -0.005202
      7.07093      3.78330     10.27891        -0.013680     -0.000998      0.003335
      2.21440      5.50203     10.27891         0.014000      0.000860      0.003233
      0.85937      2.42826     10.27891         0.000759     -0.013678      0.003384
      7.07093      5.50203     20.62636        -0.014138      0.001702      0.003276
      2.21440      3.78330     20.62636         0.013956     -0.001193      0.003714
      5.50203      7.07093     10.41599         0.001426     -0.014895     -0.004347
      0.85937      6.85707     20.62636         0.001630      0.014009      0.003107
      2.38172      0.78803     13.75406        -0.016850     -0.000214      0.002552
      3.85464      7.02439     13.75406         0.000180     -0.016849      0.002538
      5.43069      2.26094     13.75406        -0.000165      0.016778      0.002551
      7.02439      3.85464     17.28829        -0.016908      0.000108     -0.002510
      2.26094      5.43069     17.28829         0.016816     -0.000097     -0.002591
      6.90361      8.49730     13.75406         0.016778      0.000135      0.002535
      0.78803      2.38172     17.28829        -0.000109     -0.016948     -0.002558
      8.49730      6.90361     17.28829         0.000095      0.016775     -0.002537
      2.26094      3.85464      6.94084         0.017084     -0.000562     -0.000698
      0.78803      6.90361      6.94084         0.000956      0.016678      0.000071
      8.49730      2.38172      6.94084        -0.001712     -0.017386      0.000164
      6.90361      0.78803      3.40661         0.025242      0.001990     -0.010379
      2.38172      8.49730      3.40661        -0.085255     -0.016320     -0.049416
      7.02439      5.43069      6.94084        -0.016994      0.002058      0.000897
      3.85464      2.26094      3.40661        -0.015432      0.062116     -0.033011
      5.43069      7.02439      3.40661         0.002625     -0.047714     -0.026286
      6.63607      0.89616     17.25454         0.003707     -0.000200      0.002828
      3.74650      1.99340     17.25454         0.000321      0.003655      0.002838
      5.53883      7.29193     17.25454        -0.000188     -0.003781      0.002907
      1.99340      3.74650     13.78781         0.003601      0.000294     -0.002264
      7.29193      5.53883     13.78781        -0.003621     -0.000293     -0.002275
      2.64926      8.38917     17.25454        -0.003719      0.000317      0.002911
      0.89616      6.63607     13.78781        -0.000278      0.003610     -0.002259
      8.38917      2.64926     13.78781         0.000316     -0.003612     -0.002283
      7.29193      3.74650      3.44036        -0.006138     -0.000219     -0.002420
      0.89616      2.64926      3.44036        -0.001865     -0.002682     -0.004122
      8.38917      6.63607      3.44036         0.003322      0.005733      0.000270
      2.64926      0.89616      6.90709         0.005467     -0.001950     -0.013671
      6.63607      8.38917      6.90709        -0.032158      0.010026     -0.030459
      1.99340      5.53883      3.44036         0.002271     -0.005456     -0.001420
      3.74650      7.29193      6.90709         0.003666      0.016461     -0.020673
      5.53883      1.99340      6.90709        -0.008319     -0.021276     -0.023606
      3.78330      2.21440     10.41599        -0.001921      0.013726     -0.004307
      2.42826      8.42596     10.41599        -0.014340     -0.001223     -0.004040
      6.85707      0.85937     10.41599         0.014280      0.002122     -0.004609
      8.42596      2.42826     20.62636        -0.001272     -0.014078      0.003883
      4.64267      0.00000     19.27757        -0.001969      0.000285      0.013540
      0.00000      4.64267     11.76478        -0.000106     -0.000153     -0.014176
      0.00000      4.64267      1.41733        -0.000332     -0.000730     -0.013591
      4.64267      0.00000      8.93012         0.002051     -0.000067      0.009678
      4.63448      0.00000      4.86124         0.113134      0.000001      0.248172
      0.00000      4.64267      5.46797        -0.001907     -0.000978      0.007531
      0.00000      4.64267     15.81542         0.000096      0.000004      0.005855
      4.64267      0.00000     15.22694         0.000029      0.000090     -0.007189
      4.64267      0.00000      1.75466        -0.001797     -0.000063     -0.028796
      0.00000      4.64267      8.59279        -0.000244     -0.000434      0.000354
      0.00000      4.64267     18.94024        -0.000028      0.000172      0.000757
      4.64267      0.00000     12.10211        -0.000253      0.000170      0.000393
 -----------------------------------------------------------------------------------
    total drift:                                0.000043     -0.000019     -0.000298
```

## Frequencies at the wave vectors that the supercell holds, in THz
